# Phonons of Cu2O in DFT: K2NaCa6Ta6Tl2CuO24

Calculated with VASP (r²SCAN+rVV10) and phonopy.

## The displacements

| Run | Atom | Displacement (Å) | Energy above the undisplaced cell (meV) | Restoring force over displacement (eV/Å²) | Electronic steps |
| --- | --- | --- | --- | --- | --- |
| 1 | O 1 | 0.0141 0.0141 0.0000 | 4.39 | 18.436 | 13 |
| 2 | Cu 33 | 0.0141 0.0141 0.0000 | 4.92 | 19.283 | 14 |
| 3 | O 1 | −0.0141 −0.0141 0.0000 | 4.39 | 18.431 | 14 |
| 4 | Cu 33 | −0.0141 −0.0141 0.0000 | 4.06 | 18.601 | 13 |

## The run that the report quotes

```
DAV:   8    -0.906544424168E+03   -0.71045E-03   -0.73777E-03  7896   0.588E-01    0.437E-01
DAV:   9    -0.906544366334E+03    0.57834E-04   -0.32302E-03  7008   0.394E-01    0.255E-01
DAV:  10    -0.906544537855E+03   -0.17152E-03   -0.24179E-03 12272   0.133E-01    0.105E-01
DAV:  11    -0.906544556125E+03   -0.18270E-04   -0.13965E-04  7152   0.739E-02    0.402E-02
DAV:  12    -0.906544559421E+03   -0.32958E-05   -0.45472E-05  8136   0.461E-02    0.287E-02
DAV:  13    -0.906544556527E+03    0.28940E-05   -0.17818E-05  5944   0.303E-02    0.193E-02
DAV:  14    -0.906544554915E+03    0.16118E-05   -0.44752E-06  3800   0.136E-02
   1 F= -.90654455E+03 E0= -.90654455E+03  d E =-.487865E-14
```

```
  FREE ENERGIE OF THE ION-ELECTRON SYSTEM (eV)
  ---------------------------------------------------
  free  energy   TOTEN  =      -906.54455492 eV

  energy  without entropy=     -906.54455492  energy(sigma->0) =     -906.54455492
 POSITION                                       TOTAL-FORCE (eV/Angst)
 -----------------------------------------------------------------------------------
     10.58383     -6.35030      2.11677         0.131607      0.131607     -0.124236
      6.35030      2.11677      2.11677        -0.001037     -0.000388      0.000630
     10.58383      2.11677      2.11677        -0.000491     -0.000491      0.000290
     14.81737      2.11677      2.11677         0.002032     -0.001055     -0.000039
     10.58383     -2.11677      2.11677        -0.000388     -0.001037      0.000630
     14.81737     -2.11677      2.11677        -0.000852     -0.000852      0.000357
     10.58383      6.35030      2.11677        -0.001055      0.002032     -0.000039
      6.35030     -2.11677      2.11677        -0.000177     -0.000177      0.000388
     19.05090      2.11677      6.35030         0.000644      0.000644      0.003760
     14.81737     -6.35030      6.35030        -0.000523     -0.000323     -0.000153
     10.58383      2.11677      6.35030        -0.000458     -0.000458      0.000798
     14.81737      2.11677      6.35030        -0.000774      0.000507      0.000350
     10.58383     -2.11677      6.35030        -0.000323     -0.000523     -0.000153
     14.81737     -2.11677      6.35030        -0.000800     -0.000800      0.000355
     19.05090     -2.11677      6.35030         0.000507     -0.000774      0.000350
     14.81737      6.35030      6.35030        -0.000118     -0.000118      0.000233
      4.23353      0.00000      4.23353         0.002159     -0.000664      0.000199
      8.46707      0.00000      4.23353        -0.000266     -0.000266      0.000358
     12.70060      0.00000      4.23353        -0.000936     -0.000326      0.000481
     16.93413     -0.00000      4.23353         0.122677      0.122677     -0.111817
     12.70060     -4.23353      4.23353        -0.000743     -0.000743      0.000606
      8.46707      4.23353      4.23353        -0.000326     -0.000936      0.000481
     12.70060      4.23353      4.23353        -0.000112     -0.000112      0.000608
      8.46707     -4.23353      4.23353        -0.000664      0.002159      0.000199
     12.70060     -0.00000      0.00000        -0.000166     -0.000165     -0.000019
      0.00000      0.00000      0.00000         0.000594      0.000594      0.003803
      4.23353      0.00000      0.00000        -0.000616      0.000619      0.000447
      8.46707      0.00000      0.00000        -0.000319     -0.000319      0.000756
      4.23353     -4.23353      0.00000        -0.000136     -0.000136     -0.000012
      8.46707     -4.23353      0.00000         0.000619     -0.000616      0.000447
      4.23353      4.23353      0.00000        -0.000614     -0.000614      0.000274
      8.46707      4.23353      0.00000        -0.000165     -0.000166     -0.000019
     18.00666      1.07253      3.17515        -0.272707     -0.272707      0.248052
      5.29192      1.05838      3.17515        -0.020538     -0.021334      0.021212
      9.52545      1.05838      3.17515        -0.020778     -0.020778      0.020979
     13.75898      1.05838      3.17515        -0.020621     -0.021364      0.021243
      9.52545     -3.17515      3.17515        -0.021334     -0.020538      0.021212
     13.75898     -3.17515      3.17515        -0.020350     -0.020350      0.020885
      9.52545      5.29192      3.17515        -0.021364     -0.020621      0.021243
     13.75898      5.29192      3.17515        -0.021453     -0.021453      0.021633
     17.99252      1.05838      7.40868        -0.020925     -0.020925      0.021447
     22.22605      1.05838      7.40868        -0.021667     -0.021525      0.021179
      9.52545      1.05838      7.40868        -0.021108     -0.021108      0.021645
     13.75898      1.05838      7.40868        -0.020606     -0.020933      0.020459
     17.99252      5.29192      7.40868        -0.021525     -0.021667      0.021179
     13.75898     -3.17515      7.40868        -0.021046     -0.021046      0.020948
     17.99252     -3.17515      7.40868        -0.020933     -0.020606      0.020459
     13.75898      5.29192      7.40868        -0.021086     -0.021086      0.020795
      3.17515      1.05838      1.05838         0.027447     -0.027600     -0.027258
      7.40868      1.05838      1.05838         0.021084     -0.021471     -0.021002
     11.64222      1.05838      1.05838         0.020653     -0.021086     -0.020651
     15.87575      1.05838      1.05838         0.019581     -0.021308     -0.021771
     11.64222     -3.17515      1.05838         0.020517     -0.021277     -0.020703
      7.40868      5.29192      1.05838         0.020808     -0.020848     -0.020482
     11.64222      5.29192      1.05838         0.020700     -0.021132     -0.020761
      7.40868     -3.17515      1.05838         0.020452     -0.020942     -0.020690
     20.10928      1.05838      5.29192         0.019487     -0.020991     -0.021539
      7.40868      1.05838      5.29192         0.020843     -0.021300     -0.020837
     11.64222      1.05838      5.29192         0.021082     -0.021388     -0.021098
     15.87575      1.05838      5.29192         0.027277     -0.027515     -0.027073
     11.64222     -3.17515      5.29192         0.020700     -0.020979     -0.020415
     15.87575     -3.17515      5.29192         0.020585     -0.021178     -0.020586
     11.64222      5.29192      5.29192         0.020767     -0.021206     -0.020842
     15.87575      5.29192      5.29192         0.020548     -0.021038     -0.020678
      9.52545     -5.29192      1.05838        -0.027600      0.027447     -0.027258
      5.29192      3.17515      1.05838        -0.021277      0.020517     -0.020703
      9.52545      3.17515      1.05838        -0.021086      0.020653     -0.020651
     13.75898      3.17515      1.05838        -0.021132      0.020700     -0.020761
      9.52545     -1.05838      1.05838        -0.021471      0.021084     -0.021002
     13.75898     -1.05838      1.05838        -0.020848      0.020808     -0.020482
      9.52545      7.40868      1.05838        -0.021308      0.019581     -0.021771
      5.29192     -1.05838      1.05838        -0.020942      0.020452     -0.020690
     17.99252      3.17515      5.29192        -0.020991      0.019487     -0.021539
     13.75898     -5.29192      5.29192        -0.020979      0.020700     -0.020415
      9.52545      3.17515      5.29192        -0.021388      0.021082     -0.021098
     13.75898      3.17515      5.29192        -0.021206      0.020767     -0.020842
      9.52545     -1.05838      5.29192        -0.021300      0.020843     -0.020837
     13.75898     -1.05838      5.29192        -0.021178      0.020585     -0.020586
     17.99252     -1.05838      5.29192        -0.027515      0.027277     -0.027073
     13.75898      7.40868      5.29192        -0.021038      0.020548     -0.020678
     11.64222     -5.29192      3.17515         0.029371      0.029371      0.025806
      7.40868      3.17515      3.17515         0.021138      0.020987      0.021470
     11.64222      3.17515      3.17515         0.020795      0.020795      0.021445
     15.87575      3.17515      3.17515         0.020320      0.020415      0.021296
     11.64222     -1.05838      3.17515         0.020987      0.021138      0.021470
     15.87575     -1.05838      3.17515         0.029276      0.029276      0.025661
     11.64222      7.40868      3.17515         0.020415      0.020320      0.021296
      7.40868     -1.05838      3.17515         0.020633      0.020633      0.021245
     20.10928      3.17515      7.40868         0.020476      0.020476      0.020919
     15.87575     -5.29192      7.40868         0.020691      0.020832      0.021028
     11.64222      3.17515      7.40868         0.020641      0.020641      0.021273
     15.87575      3.17515      7.40868         0.020708      0.020616      0.020789
     11.64222     -1.05838      7.40868         0.020832      0.020691      0.021028
     15.87575     -1.05838      7.40868         0.020521      0.020521      0.021326
     20.10928     -1.05838      7.40868         0.020616      0.020708      0.020789
     15.87575      7.40868      7.40868         0.020569      0.020569      0.021046
 -----------------------------------------------------------------------------------
    total drift:                                0.022431      0.022614     -0.021035
```

## Frequencies at the wave vectors that the supercell holds, in THz

(0.000, 0.500, 0.000): 0.90 0.90 2.34 2.34 2.53 2.53 2.98 2.98 3.00 3.00 7.36 7.36 16.97 16.97 18.47 18.47 19.13 19.13

(0.250, 0.250, 0.250): 1.32 1.32 2.28 2.55 2.55 2.61 2.72 2.72 3.76 3.76 4.94 9.27 16.53 16.53 18.31 18.59 19.44 19.44

(0.500, 0.000, 0.500): 1.45 1.45 2.53 2.53 2.62 2.62 2.68 2.68 3.03 3.03 7.44 7.44 16.94 16.94 18.38 18.38 19.14 19.14

(0.500, 0.500, 0.500): 2.04 2.04 2.04 2.46 2.46 2.46 3.51 3.51 3.51 3.53 3.53 11.02 16.17 16.17 16.17 19.68 19.68 19.68

Further known sources of error: the phonons' missing dipole–dipole term.
